# Optical properties: LuGa2W3, polymorph S4

LuGa2W3 is treated as an alloy, with no charges.

Optical properties of LuGa2W3 in polymorph S4
Structure: S4 (C2/m), 48 atoms
Method: independent electrons in r²SCAN+rVV10, with an assumed damping of 0.1 eV
Left out: excitons, local fields (not in the ±; a field response has them), transitions that need a phonon, spin–orbit coupling in the spectrum, bands over 19 eV up


VASP, squared plasma energy along x, y, z (eV²; no gap; filling smeared by 0.2 eV; no spin)
2×2×2: 0.000, 0.000, 0.000
3×2×2: 2.777, 4.696, 1.811
3×3×2: 8.559, 6.839, 2.682
mean without 2×2×2, where symmetry cancels every velocity: 5.668, 5.768, 2.247
used in its place: principal plasma energies from a separate interpolation of the bands in BoltzTraP2 (their errors aren't in the ± below), along their own axes: 1.381 eV along (-0.03, 0.00, 1.00), 1.996 eV along (0.00, 1.00, 0.00) and 2.033 eV along (1.00, 0.00, 0.03)
no free electrons' plasma edge (ε₁ is already positive at 0.1 eV) along: y, z

Highest prominent peak of the loss function below 17 eV
16.0 eV: 0.81
the last 2 eV aren't reliable (no local fields, and the bands are running out)

Colour of reflected daylight (CIELAB)
L* 79, a* -1, b* 2

Values (of the mean spectrum of three close k-meshes; ± is their scatter, and at least the last digit; the count along a₃ wasn't varied)
Plasma energy of the free electrons, as a root mean square (eV): 1.83
Least principal plasma energy (eV): 1.38
Greatest principal plasma energy (eV): 2.03
Plasma edge along x, where ε₁ first rises through zero (eV): 0.11
Reflectance at 193 nm (%): 61.4 ± 1.1
Reflectance at 450 nm (%): 52.8 ± 0.5
Reflectance at 589 nm (%): 55.0 ± 0.9
Reflectance at 1550 nm (%): 67.4 ± 0.4



Wall time and hardware
Rough PBE steps, only to start the orbitals (for the spectrum; the 3 starts that it took to settle the electrons), in VASP at 600 eV, 48 atoms of S4 (C2/m), 14 k-points, 420 bands: 1681 s on 60 CPU cores (AMD EPYC)
r²SCAN+rVV10, self-consistent (for the spectrum; the 4 passes that it took to settle the electrons), in VASP at 600 eV, 48 atoms of S4 (C2/m), 14 k-points, 420 bands: 6954 s on 60 CPU cores (AMD EPYC)
r²SCAN+rVV10, dielectric function at the held density (for the spectrum), in VASP at 600 eV, 48 atoms of S4 (C2/m), 6 k-points, 620 bands: 219 s on 60 CPU cores (AMD EPYC)
r²SCAN+rVV10, dielectric function at the held density (for the spectrum), in VASP at 600 eV, 48 atoms of S4 (C2/m), 8 k-points, 660 bands: 389 s on 60 CPU cores (AMD EPYC)
r²SCAN+rVV10, dielectric function at the held density (for the spectrum), in VASP at 600 eV, 48 atoms of S4 (C2/m), 10 k-points, 660 bands: 454 s on 60 CPU cores (AMD EPYC)

Further known sources of error: the limited number of empty bands.
